# Searches of neighbouring compositions: NaFeCuO2

DFT here is VASP in r²SCAN+rVV10. “The potential” is a learned interatomic potential.

NaFe2CuO3, as DFT relaxed it:
R3m; a 2.993, b 2.993, c 88.387, α 90.0, β 90.0, γ 120.0
Na 3a 0.333 0.667 0.890
Na 3a 0.333 0.667 0.677
Na 3a 0.333 0.667 0.802
Fe 3a 0.000 0.000 0.919
Fe 3a 0.667 0.333 0.860
Fe 3a 0.667 0.333 0.707
Fe 3a 0.667 0.333 0.981
Fe 3a 0.667 0.333 0.832
Fe 3a 0.000 0.000 0.772
Cu 3a 0.000 0.000 0.960
Cu 3a 0.333 0.667 0.740
Cu 3a 0.333 0.667 0.940
O 3a 0.667 0.333 0.785
O 3a 0.667 0.333 0.908
O 3a 0.000 0.000 0.872
O 3a 0.333 0.667 0.719
O 3a 0.000 0.000 0.695
O 3a 0.667 0.333 0.659
O 3a 0.333 0.667 0.846
O 3a 0.000 0.000 0.820
O 3a 0.333 0.667 0.760
Na has 6 O at 2.31–2.35 Å; Fe has 3 or 6 O at 2.01–2.15 Å; Cu has 0 or 2 O at 1.82 Å; Cu–Cu contacts of 2.44 Å.

The relaxation of NaFe2CuO3 on the coarser k-mesh, printed by the script:
step   energy/eV  volume/Å³  force/(eV/Å)  pressure/GPa  cycles
   1  -212.45928     230.31        0.5718        -0.166      35
   2  -212.40711    234.945        0.5379        -3.347      18
   3  -212.52124    227.979         0.286         0.407      20
   4  -212.52462    228.326        0.1415         0.095      17
   5  -212.52505    228.834        0.1444         -0.12      18
   6  -212.52606    228.806        0.1055        -0.027      17
   7  -212.52732    228.545        0.0189         0.048      16

VASP's OSZICAR for NaFe2CuO3, on the final 13×13×1 k-mesh:
       N       E                     dE             d eps       ncg     rms          rms(c)
DAV:   1     0.641934955754E+04    0.64193E+04   -0.82805E+04 57696   0.390E+03
DAV:   2     0.172514995615E+04   -0.46942E+04   -0.43313E+04 57344   0.136E+03
DAV:   3     0.154562373784E+03   -0.15706E+04   -0.14752E+04 79984   0.992E+02
DAV:   4    -0.209482826349E+03   -0.36405E+03   -0.32462E+03 89048   0.557E+02
DAV:   5    -0.297129647162E+03   -0.87647E+02   -0.80513E+02 91312   0.349E+02
DAV:   6    -0.318196711002E+03   -0.21067E+02   -0.20369E+02 92480   0.155E+02    0.557E+01
DAV:   7    -0.218041908596E+03    0.10015E+03   -0.17941E+02 89288   0.248E+02    0.319E+01
DAV:   8    -0.255721628690E+03   -0.37680E+02   -0.93796E+01 90968   0.147E+02    0.870E+01
DAV:   9    -0.215857900080E+03    0.39864E+02   -0.17996E+02 91568   0.799E+01    0.358E+01
DAV:  10    -0.212900928603E+03    0.29570E+01   -0.45063E+01 90800   0.743E+01    0.276E+01
DAV:  11    -0.212275371077E+03    0.62556E+00   -0.18749E+01 91680   0.619E+01    0.235E+01
DAV:  12    -0.212141154922E+03    0.13422E+00   -0.36605E+00 91432   0.341E+01    0.215E+01
DAV:  13    -0.212486598326E+03   -0.34544E+00   -0.25494E+00 85240   0.275E+01    0.185E+01
DAV:  14    -0.212481774502E+03    0.48238E-02   -0.30759E+00 83536   0.317E+01    0.121E+01
DAV:  15    -0.212453676438E+03    0.28098E-01   -0.17837E+00 88968   0.250E+01    0.779E+00
DAV:  16    -0.212603244422E+03   -0.14957E+00   -0.38787E-01 90088   0.127E+01    0.747E+00
DAV:  17    -0.212565504032E+03    0.37740E-01   -0.78637E-01 84592   0.186E+01    0.342E+00
DAV:  18    -0.212550648456E+03    0.14856E-01   -0.20971E-01 88168   0.101E+01    0.207E+00
DAV:  19    -0.212549052053E+03    0.15964E-02   -0.47677E-02 92432   0.444E+00    0.158E+00
DAV:  20    -0.212542948850E+03    0.61032E-02   -0.20743E-02 87472   0.444E+00    0.909E-01
DAV:  21    -0.212540112707E+03    0.28361E-02   -0.13649E-02 88272   0.226E+00    0.614E-01
DAV:  22    -0.212537513789E+03    0.25989E-02   -0.95479E-03 88744   0.175E+00    0.383E-01
DAV:  23    -0.212536322793E+03    0.11910E-02   -0.45551E-03 87056   0.130E+00    0.262E-01
DAV:  24    -0.212535647788E+03    0.67500E-03   -0.15859E-03 89784   0.880E-01    0.132E-01
DAV:  25    -0.212535544213E+03    0.10358E-03   -0.12760E-03 91672   0.819E-01    0.956E-02
DAV:  26    -0.212535620125E+03   -0.75913E-04   -0.54307E-04 89304   0.277E-01    0.910E-02
DAV:  27    -0.212535591404E+03    0.28722E-04   -0.15740E-04 72144   0.301E-01    0.609E-02
DAV:  28    -0.212535572261E+03    0.19142E-04   -0.14360E-04 75064   0.216E-01    0.385E-02
DAV:  29    -0.212535562414E+03    0.98476E-05   -0.39909E-05 56096   0.142E-01    0.273E-02
DAV:  30    -0.212535561422E+03    0.99127E-06   -0.44176E-05 42824   0.145E-01
   1 F= -.21253556E+03 E0= -.21252506E+03  d E =-.210080E-01  mag=    26.7246

Na4Fe3Cu2O6, as DFT relaxed it:
C2/m; a 16.312, b 2.954, c 7.828, α 90.0, β 90.9, γ 90.0
Na 4i 0.329 0.000 0.472
Na 4i 0.388 0.500 0.151
Fe 4i 0.298 0.500 0.814
Fe 2c 0.000 0.000 0.500
Cu 4i 0.052 0.500 0.214
O 4i 0.362 0.000 0.932
O 4i 0.262 0.500 0.298
O 4i 0.458 0.000 0.347
Na has 4 or 5 O at 2.27–2.41 Å; Fe has 4 O at 1.97–2.03 Å; Cu has 2 O at 1.82–1.86 Å.

The relaxation of Na4Fe3Cu2O6 on the coarser k-mesh, printed by the script:
step   energy/eV  volume/Å³  force/(eV/Å)  pressure/GPa  cycles
   1  -134.15009     192.75        0.1696        -1.783      25
   2  -134.16018    188.918        0.2174        -0.431      16
   3  -134.17842    187.684        0.1928         0.658      16
   4  -134.19202    188.494        0.0487         0.244      14
   5  -134.19346    188.645        0.0333           0.1      15
   6  -134.19366    188.578        0.0105         0.122      14

VASP's OSZICAR for Na4Fe3Cu2O6, on the final 8×3×3 k-mesh:
       N       E                     dE             d eps       ncg     rms          rms(c)
DAV:   1     0.346469113107E+04    0.34647E+04   -0.62670E+04 16152   0.335E+03
DAV:   2     0.683961427746E+03   -0.27807E+04   -0.26258E+04 17128   0.120E+03
DAV:   3    -0.433632739969E+02   -0.72732E+03   -0.67887E+03 24848   0.800E+02
DAV:   4    -0.175480751721E+03   -0.13212E+03   -0.12523E+03 25880   0.362E+02
DAV:   5    -0.198388783061E+03   -0.22908E+02   -0.22140E+02 26048   0.184E+02
DAV:   6    -0.202942477053E+03   -0.45537E+01   -0.44586E+01 26048   0.929E+01    0.483E+01
DAV:   7    -0.133985798278E+03    0.68957E+02   -0.11243E+02 23528   0.246E+02    0.193E+01
DAV:   8    -0.133813088842E+03    0.17271E+00   -0.24523E+01 25928   0.738E+01    0.202E+01
DAV:   9    -0.133944726641E+03   -0.13164E+00   -0.55480E+00 25416   0.317E+01    0.147E+01
DAV:  10    -0.134028956419E+03   -0.84230E-01   -0.18369E+00 23920   0.275E+01    0.110E+01
DAV:  11    -0.134150299725E+03   -0.12134E+00   -0.15321E+00 24192   0.225E+01    0.420E+00
DAV:  12    -0.134189222292E+03   -0.38923E-01   -0.30381E-01 25632   0.142E+01    0.230E+00
DAV:  13    -0.134197240380E+03   -0.80181E-02   -0.69097E-02 24648   0.389E+00    0.960E-01
DAV:  14    -0.134200553144E+03   -0.33128E-02   -0.15848E-02 26048   0.190E+00    0.684E-01
DAV:  15    -0.134198988178E+03    0.15650E-02   -0.92215E-03 25480   0.250E+00    0.341E-01
DAV:  16    -0.134199234476E+03   -0.24630E-03   -0.34469E-03 23624   0.119E+00    0.248E-01
DAV:  17    -0.134199432760E+03   -0.19828E-03   -0.94282E-04 24400   0.810E-01    0.962E-02
DAV:  18    -0.134199564147E+03   -0.13139E-03   -0.27793E-04 24128   0.307E-01    0.740E-02
DAV:  19    -0.134199667452E+03   -0.10330E-03   -0.26821E-04 23984   0.392E-01    0.420E-02
DAV:  20    -0.134199687734E+03   -0.20282E-04   -0.87490E-05 19824   0.166E-01    0.319E-02
DAV:  21    -0.134199699416E+03   -0.11682E-04   -0.43893E-05 15344   0.145E-01    0.247E-02
DAV:  22    -0.134199706060E+03   -0.66436E-05   -0.25481E-05 13288   0.838E-02    0.198E-02
DAV:  23    -0.134199710971E+03   -0.49105E-05   -0.10297E-05 11200   0.607E-02    0.823E-03
DAV:  24    -0.134199712552E+03   -0.15819E-05   -0.39795E-06  8584   0.553E-02
   1 F= -.13419971E+03 E0= -.13419971E+03  d E =-.261063E-10  mag=    12.0000

Na2FeCu2O3, as DFT relaxed it:
P-1; a 5.982, b 6.163, c 6.566, α 71.7, β 88.7, γ 67.8
Na 2i 0.764 0.418 0.637
Na 2i 0.618 0.820 0.206
Fe 2i 0.272 0.744 0.760
Cu 2i 0.182 0.099 0.389
Cu 1c 0.000 0.500 0.000
Cu 1a 0.000 0.000 0.000
O 2i 0.577 0.216 0.492
O 2i 0.941 0.425 0.283
O 2i 0.678 0.179 0.998
Na has 4 or 5 O at 2.24–2.52 Å; Fe has 3 O at 1.85–2.00 Å; Cu has 2 O at 1.82–1.89 Å.

The relaxation of Na2FeCu2O3 on the coarser k-mesh, printed by the script:
step   energy/eV  volume/Å³  force/(eV/Å)  pressure/GPa  cycles
   1  -138.40223    218.797        0.3765        -2.051      23
   2  -138.42349     214.45        0.4295        -1.298      16
   3  -138.46685    209.637        0.2413         0.387      18
   4  -138.48821    211.432        0.0344         0.101      20
   5  -138.48872    211.606        0.0077         0.118      16

VASP's OSZICAR for Na2FeCu2O3, on the final 4×4×4 k-mesh:
       N       E                     dE             d eps       ncg     rms          rms(c)
DAV:   1     0.307534081663E+04    0.30753E+04   -0.69222E+04 16352   0.296E+03
DAV:   2     0.533731447217E+03   -0.25416E+04   -0.24250E+04 16896   0.102E+03
DAV:   3    -0.922074443400E+02   -0.62594E+03   -0.58325E+03 25584   0.627E+02
DAV:   4    -0.194264191481E+03   -0.10206E+03   -0.97578E+02 26488   0.251E+02
DAV:   5    -0.204410655756E+03   -0.10146E+02   -0.98334E+01 26416   0.785E+01
DAV:   6    -0.205554132583E+03   -0.11435E+01   -0.11214E+01 26408   0.320E+01    0.480E+01
DAV:   7    -0.139171273275E+03    0.66383E+02   -0.10959E+02 24048   0.225E+02    0.258E+01
DAV:   8    -0.138510650029E+03    0.66062E+00   -0.18998E+01 26496   0.921E+01    0.221E+01
DAV:   9    -0.138345529120E+03    0.16512E+00   -0.41614E+00 24248   0.237E+01    0.154E+01
DAV:  10    -0.138393214757E+03   -0.47686E-01   -0.22383E+00 25024   0.211E+01    0.975E+00
DAV:  11    -0.138459710074E+03   -0.66495E-01   -0.43818E-01 23456   0.112E+01    0.506E+00
DAV:  12    -0.138484842077E+03   -0.25132E-01   -0.22022E-01 23752   0.569E+00    0.120E+00
DAV:  13    -0.138488054814E+03   -0.32127E-02   -0.28895E-02 25104   0.221E+00    0.851E-01
DAV:  14    -0.138489208373E+03   -0.11536E-02   -0.48168E-03 26120   0.926E-01    0.631E-01
DAV:  15    -0.138488885403E+03    0.32297E-03   -0.47211E-03 25176   0.119E+00    0.299E-01
DAV:  16    -0.138488747246E+03    0.13816E-03   -0.17643E-03 24456   0.757E-01    0.127E-01
DAV:  17    -0.138488801277E+03   -0.54031E-04   -0.27716E-04 24360   0.306E-01    0.673E-02
DAV:  18    -0.138488834734E+03   -0.33457E-04   -0.10963E-04 23264   0.174E-01    0.438E-02
DAV:  19    -0.138488832075E+03    0.26589E-05   -0.30106E-05 14888   0.112E-01
   1 F= -.13848883E+03 E0= -.13848883E+03  d E =-.352430E-56  mag=     8.0000

Fe3O4, as DFT relaxed it:
Fd-3m (origin choice 1); a 8.427, b 8.427, c 8.427, α 90.0, β 90.0, γ 90.0
Fe 16d 0.375 0.625 0.375
Fe 8a 0.250 0.250 0.250
O 32e 0.381 0.381 0.381
Fe has 4 or 6 O at 1.92–2.05 Å.

The relaxation of Fe3O4 on the coarser k-mesh, printed by the script:
step   energy/eV  volume/Å³  force/(eV/Å)  pressure/GPa  cycles
   1  -159.69256    150.502        0.0167        -1.194      25
   2   -159.6936    149.362        0.0251         0.335      14
   3  -159.69771    149.586        0.0129         0.143      17

VASP's OSZICAR for Fe3O4, on the final 7×7×7 k-mesh:
       N       E                     dE             d eps       ncg     rms          rms(c)
DAV:   1     0.511119321259E+04    0.51112E+04   -0.56669E+04 10108   0.419E+03
DAV:   2     0.142505214860E+04   -0.36861E+04   -0.34082E+04  9716   0.141E+03
DAV:   3     0.153223010484E+03   -0.12718E+04   -0.11898E+04 13808   0.112E+03
DAV:   4    -0.146526771472E+03   -0.29975E+03   -0.26640E+03 15096   0.644E+02
DAV:   5    -0.224908105631E+03   -0.78381E+02   -0.70123E+02 15400   0.400E+02
DAV:   6    -0.244498713861E+03   -0.19591E+02   -0.18915E+02 16000   0.192E+02    0.486E+01
DAV:   7    -0.164685862084E+03    0.79813E+02   -0.12367E+02 15712   0.245E+02    0.244E+01
DAV:   8    -0.158345676001E+03    0.63402E+01   -0.59201E+01 16000   0.169E+02    0.170E+01
DAV:   9    -0.159612481283E+03   -0.12668E+01   -0.12231E+01 15984   0.681E+01    0.163E+01
DAV:  10    -0.159652300319E+03   -0.39819E-01   -0.18316E+00 15432   0.287E+01    0.154E+01
DAV:  11    -0.159635374737E+03    0.16926E-01   -0.23649E+00 11736   0.449E+01    0.476E+00
DAV:  12    -0.159694676577E+03   -0.59302E-01   -0.43538E-01 15992   0.179E+01    0.308E+00
DAV:  13    -0.159705683175E+03   -0.11007E-01   -0.10168E-01 15152   0.656E+00    0.145E+00
DAV:  14    -0.159706020270E+03   -0.33710E-03   -0.33837E-02 15968   0.258E+00    0.946E-01
DAV:  15    -0.159708194628E+03   -0.21744E-02   -0.91625E-03 13592   0.196E+00    0.328E-01
DAV:  16    -0.159708034186E+03    0.16044E-03   -0.26649E-03 15480   0.125E+00    0.300E-01
DAV:  17    -0.159707924803E+03    0.10938E-03   -0.11445E-03 14840   0.716E-01    0.657E-02
DAV:  18    -0.159707993571E+03   -0.68767E-04   -0.28715E-04 14424   0.288E-01    0.516E-02
DAV:  19    -0.159707976565E+03    0.17006E-04   -0.82930E-05 13232   0.174E-01    0.430E-02
DAV:  20    -0.159707954421E+03    0.22144E-04   -0.73189E-06  7496   0.704E-02    0.349E-02
DAV:  21    -0.159707921149E+03    0.33272E-04   -0.12582E-05  8144   0.107E-01    0.175E-02
DAV:  22    -0.159707927301E+03   -0.61529E-05   -0.30466E-06  6376   0.544E-02    0.788E-03
DAV:  23    -0.159707932649E+03   -0.53470E-05   -0.17692E-06  6312   0.469E-02    0.478E-03
DAV:  24    -0.159707931930E+03    0.71818E-06   -0.15606E-06  5992   0.271E-02
   1 F= -.15970793E+03 E0= -.15969412E+03  d E =-.276245E-01  mag=    28.0000

Fe, as DFT relaxed it:
Im-3m; a 2.850, b 2.850, c 2.850, α 90.0, β 90.0, γ 90.0
Fe 2a 0.000 0.000 0.000
Fe has 14 neighbours at 2.47–2.85 Å.

The relaxation of Fe on the coarser k-mesh, printed by the script:
step  energy/eV  volume/Å³  force/(eV/Å)  pressure/GPa  cycles
   1  -15.24752     11.713             0        -2.586      20
   2  -15.24835     11.478             0         1.745      14
   3  -15.24867     11.572             0        -0.098      14

VASP's OSZICAR for Fe, on the final 16×16×16 k-mesh:
       N       E                     dE             d eps       ncg     rms          rms(c)
DAV:   1     0.142516890994E+03    0.14252E+03   -0.81124E+03 22360   0.228E+03
DAV:   2    -0.128496117721E+02   -0.15537E+03   -0.14238E+03 22960   0.593E+02
DAV:   3    -0.217532012092E+02   -0.89036E+01   -0.88770E+01 20360   0.113E+02
DAV:   4    -0.219082678590E+02   -0.15507E+00   -0.15502E+00 18880   0.931E+00
DAV:   5    -0.219156648031E+02   -0.73969E-02   -0.73968E-02 19984   0.231E+00
DAV:   6    -0.219158067829E+02   -0.14198E-03   -0.14198E-03 18816   0.250E-01    0.263E+01
DAV:   7    -0.148911553675E+02    0.70247E+01   -0.32673E+00 18464   0.121E+02    0.111E+01
DAV:   8    -0.151866092466E+02   -0.29545E+00   -0.20362E-01 23976   0.111E+01    0.801E+00
DAV:   9    -0.152282741367E+02   -0.41665E-01   -0.25862E-01 24608   0.186E+01    0.316E+00
DAV:  10    -0.152388091852E+02   -0.10535E-01   -0.11939E-01 21880   0.209E+01    0.120E+00
DAV:  11    -0.152434638145E+02   -0.46546E-02   -0.54790E-03 23448   0.191E+00    0.478E-01
DAV:  12    -0.152447174489E+02   -0.12536E-02   -0.17873E-03 23040   0.187E+00    0.146E-01
DAV:  13    -0.152443393517E+02    0.37810E-03   -0.27515E-04 23184   0.405E-01    0.180E-01
DAV:  14    -0.152447548222E+02   -0.41547E-03   -0.99850E-05 21040   0.688E-01    0.743E-02
DAV:  15    -0.152447226967E+02    0.32126E-04   -0.73633E-05 21208   0.427E-01    0.134E-02
DAV:  16    -0.152447230857E+02   -0.38897E-06   -0.36449E-06 23528   0.612E-02    0.714E-03
DAV:  17    -0.152447264533E+02   -0.33676E-05   -0.14576E-07 11544   0.171E-02    0.394E-03
DAV:  18    -0.152447275915E+02   -0.11383E-05   -0.80759E-08 13352   0.682E-03    0.216E-03
DAV:  19    -0.152447273544E+02    0.23714E-06   -0.70848E-08  9800   0.102E-02
   1 F= -.15244727E+02 E0= -.15242768E+02  d E =-.391839E-02  mag=     2.6042

Na3FeO3, as DFT relaxed it:
P21/c; a 5.697, b 12.463, c 6.177, α 90.0, β 122.1, γ 90.0
Na 4e 0.551 0.779 0.691
Na 4e 0.457 0.016 0.717
Na 4e 0.930 0.596 0.635
Fe 4e 0.081 0.836 0.754
O 4e 0.027 0.774 0.446
O 4e 0.550 0.127 0.048
O 4e 0.818 0.938 0.700
Na has 4 or 5 O at 2.27–2.69 Å; Fe has 4 O at 1.84–1.94 Å.

The relaxation of Na3FeO3 on the coarser k-mesh, printed by the script:
step   energy/eV  volume/Å³  force/(eV/Å)  pressure/GPa  cycles
   1  -216.59983    376.148        0.0619        -0.632      25
   2   -216.6064    368.674        0.0666         0.741      15
   3  -216.62029    371.679        0.0246         0.022      15

VASP's OSZICAR for Na3FeO3, on the final 5×5×2 k-mesh:
       N       E                     dE             d eps       ncg     rms          rms(c)
DAV:   1     0.567378382892E+04    0.56738E+04   -0.10244E+05 16928   0.301E+03
DAV:   2     0.125808887672E+04   -0.44157E+04   -0.41770E+04 18048   0.112E+03
DAV:   3     0.314296036196E+02   -0.12267E+04   -0.11371E+04 26816   0.744E+02
DAV:   4    -0.251132625553E+03   -0.28256E+03   -0.26552E+03 29760   0.394E+02
DAV:   5    -0.311381761691E+03   -0.60249E+02   -0.57802E+02 29952   0.234E+02
DAV:   6    -0.325513848219E+03   -0.14132E+02   -0.13728E+02 29952   0.117E+02    0.614E+01
DAV:   7    -0.216836877076E+03    0.10868E+03   -0.15304E+02 28008   0.212E+02    0.268E+01
DAV:   8    -0.216658652665E+03    0.17822E+00   -0.42265E+01 29200   0.590E+01    0.218E+01
DAV:   9    -0.216556003945E+03    0.10265E+00   -0.80429E+00 28928   0.386E+01    0.193E+01
DAV:  10    -0.216519934823E+03    0.36069E-01   -0.84364E+00 26776   0.374E+01    0.920E+00
DAV:  11    -0.216600060296E+03   -0.80125E-01   -0.12189E+00 27680   0.181E+01    0.464E+00
DAV:  12    -0.216612661837E+03   -0.12602E-01   -0.25582E-01 29816   0.679E+00    0.224E+00
DAV:  13    -0.216623665228E+03   -0.11003E-01   -0.31914E-02 29232   0.257E+00    0.160E+00
DAV:  14    -0.216629446518E+03   -0.57813E-02   -0.23982E-02 26768   0.234E+00    0.785E-01
DAV:  15    -0.216626456088E+03    0.29904E-02   -0.11839E-02 28056   0.139E+00    0.342E-01
DAV:  16    -0.216626866463E+03   -0.41038E-03   -0.45901E-03 28680   0.946E-01    0.138E-01
DAV:  17    -0.216626661316E+03    0.20515E-03   -0.69069E-04 25896   0.442E-01    0.655E-02
DAV:  18    -0.216626600533E+03    0.60784E-04   -0.10516E-04 20728   0.164E-01    0.253E-02
DAV:  19    -0.216626466593E+03    0.13394E-03   -0.94147E-06 12568   0.729E-02    0.135E-02
DAV:  20    -0.216626469271E+03   -0.26785E-05   -0.71512E-06 11552   0.546E-02
   1 F= -.21662647E+03 E0= -.21662647E+03  d E =-.142696E-16  mag=    20.0001

NaCuO, as DFT relaxed it:
I4/mmm; a 8.696, b 8.696, c 4.625, α 90.0, β 90.0, γ 90.0
Na 8i 0.173 0.500 0.500
Cu 8h 0.650 0.650 0.000
O 8j 0.204 0.500 0.000
Na has 4 O at 2.33 Å; Cu has 2 O at 1.82 Å.

The relaxation of NaCuO on the coarser k-mesh, printed by the script:
step  energy/eV  volume/Å³  force/(eV/Å)  pressure/GPa  cycles
   1   -91.7294      178.8        0.0735        -0.892      12
   2   -91.7438    175.247        0.0729         0.171      13
   3  -91.74559    174.871        0.0039          0.07      14

VASP's OSZICAR for NaCuO, on the final 6×4×4 k-mesh:
       N       E                     dE             d eps       ncg     rms          rms(c)
DAV:   1    -0.919871138750E+02   -0.91987E+02   -0.28734E+00  4324   0.187E+01    0.735E+00
DAV:   2    -0.918976990502E+02    0.89415E-01   -0.26742E+00  4352   0.236E+01    0.428E+00
DAV:   3    -0.917460520310E+02    0.15165E+00   -0.52599E-01  4920   0.118E+01    0.725E-01
DAV:   4    -0.917470508021E+02   -0.99877E-03   -0.35656E-02  5312   0.180E+00    0.344E-01
DAV:   5    -0.917467672603E+02    0.28354E-03   -0.78198E-03  6064   0.756E-01    0.129E-01
DAV:   6    -0.917463653663E+02    0.40189E-03   -0.43397E-04  6400   0.226E-01    0.730E-02
DAV:   7    -0.917462651600E+02    0.10021E-03   -0.17698E-04  6516   0.966E-02    0.313E-02
DAV:   8    -0.917461901007E+02    0.75059E-04   -0.19944E-05  4544   0.597E-02    0.852E-03
DAV:   9    -0.917461734086E+02    0.16692E-04   -0.29501E-06  2564   0.281E-02    0.176E-03
DAV:  10    -0.917461673546E+02    0.60540E-05   -0.18265E-06  2408   0.928E-03    0.152E-03
DAV:  11    -0.917461644421E+02    0.29126E-05   -0.37391E-07  2396   0.601E-03
   1 F= -.91746164E+02 E0= -.91746164E+02  d E =-.107640E-15

The lowest states of the two searches for Na3Fe2Cu3O5, in the potential:
group  atoms  Å³/atom  meV/atom
P1        26    14.31       0.0
P1        26    14.13       0.4
P1        26    14.12       0.7
P1        26    14.30       1.6
P1        26    14.20       3.2
P1        26    14.36       4.0
Cm        26    12.86      16.8
P1        13    17.66      21.7
Cm        13    14.27      22.0
P1        26    13.51      23.8
Cm        26    12.74      27.1
P1        26    13.24      28.1

The lowest of them:
P1; a 6.520, b 7.085, c 9.245, α 68.5, β 69.5, γ 82.8
Na 0.678 0.378 0.917
Na 0.726 0.705 0.090
Na 0.713 0.371 0.421
Na 0.334 0.722 0.924
Na 0.346 0.385 0.262
Na 0.683 0.699 0.609
Fe 0.022 0.345 0.088
Fe 0.365 0.759 0.420
Fe 0.047 0.385 0.603
Fe 0.023 0.719 0.285
Cu 0.730 0.025 0.759
Cu 0.331 0.033 0.601
Cu 0.018 0.744 0.743
Cu 0.339 0.290 0.769
Cu 0.709 0.037 0.254
Cu 0.337 0.029 0.090
O 0.051 0.551 0.159
O 0.345 0.304 0.559
O 0.758 0.303 0.679
O 0.325 0.761 0.647
O 0.714 0.745 0.835
O 0.051 0.671 0.501
O 0.319 0.300 0.974
O 0.715 0.313 0.167
O 0.354 0.760 0.203
O 0.698 0.758 0.342
Na has 4 or 5 O at 2.25–2.74 Å; Fe has 3 or 4 O at 1.85–2.04 Å; Cu has 2 O at 1.82–1.90 Å.

The lowest of them:
P1; a 2.975, b 6.212, c 14.139, α 85.4, β 84.2, γ 90.0
Na 0.163 0.127 0.622
Na 0.588 0.323 0.781
Na 0.014 0.518 0.936
Na 0.441 0.715 0.090
Fe 0.163 0.618 0.624
Fe 0.588 0.823 0.780
Fe 0.013 0.018 0.937
Fe 0.436 0.224 0.093
Fe 0.852 0.931 0.249
Fe 0.849 0.435 0.256
Cu 0.728 0.895 0.485
Cu 0.278 0.679 0.392
Cu 0.735 0.396 0.471
Cu 0.268 0.147 0.390
O 0.660 0.844 0.630
O 0.093 0.607 0.769
O 0.508 0.234 0.948
O 0.941 0.998 0.090
O 0.405 0.179 0.241
O 0.668 0.411 0.614
O 0.083 0.041 0.790
O 0.518 0.801 0.927
O 0.933 0.433 0.103
O 0.291 0.687 0.250
Na has 5 or 6 O at 2.25–2.38 Å; Fe has 5 or 6 O at 1.98–2.30 Å; Cu has 1 O at 2.00–2.09 Å; Cu–Cu contacts of 2.44–2.50 Å.

The lowest states of the two searches for Na2Fe3Cu4O6, in the potential:
group  atoms  Å³/atom  meV/atom
P-1       60    10.87       0.0
C2/m      60    10.72       4.2
P1        60    10.81       6.0
Cm        30    10.88       6.2
Pm        30    10.88       6.3
Cm        30    10.88       6.3
Cm        45    10.79       6.3
Cm        45    10.79       6.3
P1        30    10.91       6.9
Pc        30    10.78       6.9
P1        60    10.77       7.0
Cm        45    10.81       9.9

The lowest of them:
P-1; a 5.209, b 5.975, c 21.049, α 95.5, β 90.6, γ 90.0
Na 2i 0.411 0.084 0.873
Na 2i 0.589 0.420 0.127
Na 2i 0.910 0.331 0.872
Na 2i 0.088 0.168 0.127
Fe 2i 0.428 0.210 0.251
Fe 2i 0.572 0.288 0.742
Fe 2i 0.250 0.375 0.000
Fe 2i 0.927 0.466 0.255
Fe 2i 0.074 0.039 0.746
Fe 2i 0.750 0.125 0.000
Cu 2i 0.868 0.564 0.455
Cu 2i 0.118 0.279 0.389
Cu 2i 0.127 0.850 0.522
Cu 2i 0.378 0.126 0.594
Cu 2i 0.881 0.158 0.604
Cu 2i 0.378 0.565 0.453
Cu 2i 0.622 0.287 0.378
Cu 2i 0.626 0.852 0.525
O 2i 0.399 0.016 0.693
O 2i 0.758 0.695 0.204
O 2i 0.259 0.448 0.203
O 2i 0.419 0.142 0.052
O 2i 0.581 0.357 0.949
O 2i 0.902 0.266 0.694
O 2i 0.099 0.229 0.300
O 2i 0.738 0.059 0.797
O 2i 0.759 0.192 0.202
O 2i 0.919 0.393 0.052
O 2i 0.081 0.108 0.949
O 2i 0.401 0.531 0.696
Na has 6 O at 2.32–2.37 Å; Fe has 6 O at 1.99–2.08 Å; Cu has 0 to 2 O at 1.87–2.25 Å; Cu–Cu contacts of 2.43–2.51 Å.
Such a cell may have separated into a metal and a compound, so its energy needn't be one phase's.

The lowest states of the two searches for Na4Fe3Cu2O6, in the potential:
group  atoms  Å³/atom  meV/atom
C2/m      15    12.85       0.0
Cm        15    12.11      18.2
Immm      15    12.41      22.8
C2/m      15    12.42      24.2
P-1       15    12.43      24.2
Cm        30    12.09      24.7
Cm        30    12.97      25.1
P-1       30    12.78      25.3
P1        30    13.15      25.9
Cm        30    12.59      27.2
Cm        15    12.48      27.5
Cm        15    13.03      31.3

The lowest of them:
C2/m; a 16.455, b 2.982, c 7.857, α 90.0, β 90.5, γ 90.0
Na 4i 0.327 0.000 0.468
Na 4i 0.386 0.500 0.151
Fe 4i 0.298 0.500 0.816
Fe 2c 0.000 0.000 0.500
Cu 4i 0.049 0.500 0.209
O 4i 0.363 0.000 0.931
O 4i 0.261 0.500 0.298
O 4i 0.458 0.000 0.348
Na has 4 or 5 O at 2.27–2.45 Å; Fe has 4 O at 1.99–2.04 Å; Cu has 2 O at 1.83–1.86 Å.

The lowest states of the two searches for Na2FeCu2O3, in the potential:
group  atoms  Å³/atom  meV/atom
P-1       16    13.68       0.0
P-1       32    13.34       3.3
P1        32    13.45       4.1
P1        16    15.21       5.7
P1        16    14.79       5.8
P1        16    13.21       6.7
Cc        16    14.89      10.5
Cc        16    14.89      10.5
P1        16    14.52      11.2
P1        16    14.52      11.2
P1        32    14.88      15.3
C2        16    15.10      15.5

The lowest of them:
P-1; a 6.025, b 6.265, c 6.675, α 71.7, β 89.5, γ 67.3
Na 2i 0.765 0.418 0.634
Na 2i 0.612 0.819 0.207
Fe 2i 0.277 0.738 0.758
Cu 2i 0.190 0.102 0.389
Cu 1c 0.000 0.500 0.000
Cu 1a 0.000 0.000 0.000
O 2i 0.578 0.218 0.493
O 2i 0.942 0.422 0.280
O 2i 0.680 0.172 0.008
Na has 4 or 5 O at 2.25–2.66 Å; Fe has 3 O at 1.87–2.00 Å; Cu has 2 O at 1.82–1.89 Å.

The lowest states of the two searches for NaFe2CuO3, in the potential:
group  atoms  Å³/atom  meV/atom
R3m       21    10.97       0.0
P1        63    10.99       0.8
P3m1      21    10.97       2.1
R3m       21    10.98       2.8
R3m       21    10.98       2.8
P31m      63    11.13       3.5
Pmmn      14    10.79      49.1
P1        14    10.85      78.7
Cm        28    10.87      79.3
Immm      14    13.48      80.5
P1        28    10.87      82.5
Amm2      28    10.85      85.8

The lowest of them:
Cm; a 5.183, b 2.993, c 29.749, α 90.0, β 93.4, γ 90.0
Na 2a 0.277 0.500 0.288
Na 2a 0.488 0.500 0.922
Na 2a 0.366 0.500 0.550
Fe 2a 0.081 0.000 0.200
Fe 2a 0.973 0.500 0.375
Fe 2a 0.625 0.000 0.832
Fe 2a 0.850 0.500 0.010
Fe 2a 0.002 0.500 0.462
Fe 2a 0.229 0.000 0.640
Cu 2a 0.039 0.000 0.075
Cu 2a 0.427 0.500 0.736
Cu 2a 0.225 0.500 0.135
O 2a 0.550 0.000 0.603
O 2a 0.925 0.500 0.234
O 2a 0.128 0.000 0.341
O 2a 0.447 0.500 0.798
O 2a 0.304 0.000 0.869
O 2a 0.672 0.000 0.976
O 2a 0.321 0.500 0.419
O 2a 0.180 0.000 0.496
O 2a 0.408 0.500 0.674
Na has 6 O at 2.32–2.37 Å; Fe has 3 or 6 O at 1.99–2.16 Å; Cu has 0 or 2 O at 1.84 Å; Cu–Cu contacts of 2.49 Å.
Such a cell may have separated into a metal and a compound, so its energy needn't be one phase's.
